# A search under pressure: Sn4B6Pb5O18

DFT here is VASP in r²SCAN+rVV10.

P1 at 5 GPa, as DFT relaxed it:
P1; a 6.783, b 7.371, c 8.707, α 102.3, β 95.0, γ 98.4
Sn 0.155 0.440 0.628
Sn 0.427 0.429 0.976
Sn 0.562 0.922 0.240
Sn 0.781 0.046 0.705
B 0.440 0.329 0.292
B 0.331 0.814 0.542
B 0.800 0.481 0.803
B 0.563 0.673 0.726
B 0.683 0.288 0.515
B 0.241 0.604 0.252
Pb 0.299 0.018 0.861
Pb 0.992 0.768 0.039
Pb 0.862 0.281 0.111
Pb 0.126 0.084 0.410
Pb 0.818 0.659 0.430
O 0.015 0.497 0.829
O 0.591 0.403 0.200
O 0.317 0.008 0.600
O 0.734 0.494 0.961
O 0.161 0.692 0.573
O 0.368 0.118 0.228
O 0.026 0.608 0.231
O 0.414 0.598 0.798
O 0.675 0.084 0.468
O 0.322 0.651 0.106
O 0.868 0.385 0.471
O 0.632 0.062 0.902
O 0.515 0.365 0.459
O 0.353 0.774 0.372
O 0.758 0.650 0.747
O 0.528 0.788 0.624
O 0.264 0.420 0.275
O 0.694 0.314 0.693
Sn has 4 O at 2.01–2.39 Å; B has 3 or 4 O at 1.35–1.53 Å; Pb has 2 to 4 O at 2.19–2.58 Å.

VASP's OSZICAR for P1 at 5 GPa, and the stress from its OUTCAR, to which the script adds a correction for the finite basis (the Pulay stress):
       N       E                     dE             d eps       ncg     rms          rms(c)
DAV:   1    -0.584731129849E+03   -0.58473E+03   -0.68954E+00 12276   0.358E+01    0.287E+00
DAV:   2    -0.584736733397E+03   -0.56035E-02   -0.74790E-01 12844   0.132E+01    0.138E+00
DAV:   3    -0.584750912428E+03   -0.14179E-01   -0.19571E-01 12844   0.595E+00    0.730E-01
DAV:   4    -0.584756887263E+03   -0.59748E-02   -0.41772E-02 12844   0.216E+00    0.599E-01
DAV:   5    -0.584758242265E+03   -0.13550E-02   -0.89154E-03 12844   0.875E-01    0.232E-01
DAV:   6    -0.584758034995E+03    0.20727E-03   -0.22947E-03 12764   0.801E-01    0.922E-02
DAV:   7    -0.584757926978E+03    0.10802E-03   -0.73889E-04 11476   0.320E-01    0.237E-02
DAV:   8    -0.584757919614E+03    0.73641E-05   -0.18494E-04  9740   0.213E-01    0.154E-02
DAV:   9    -0.584757876599E+03    0.43014E-04   -0.48577E-05  6692   0.718E-02    0.596E-03
DAV:  10    -0.584757850249E+03    0.26351E-04   -0.17429E-05  5612   0.613E-02    0.207E-03
DAV:  11    -0.584757852343E+03   -0.20944E-05   -0.66000E-06  5188   0.497E-02
   1 F= -.58475785E+03 E0= -.58475785E+03  d E =-.153402E-13
  in kB      47.94494    47.15039    47.41866     0.12607     0.08314    -0.06637
  external pressure =       47.50 kB  Pullay stress =        0.00 kB

P3 at 5 GPa, as DFT relaxed it:
P1; a 6.671, b 7.278, c 8.999, α 105.4, β 96.8, γ 98.4
Sn 0.160 0.457 0.643
Sn 0.421 0.424 0.966
Sn 0.574 0.901 0.223
Sn 0.735 0.053 0.694
B 0.439 0.303 0.262
B 0.356 0.794 0.547
B 0.795 0.489 0.806
B 0.575 0.742 0.786
B 0.680 0.287 0.504
B 0.243 0.590 0.252
Pb 0.255 0.992 0.856
Pb 0.987 0.779 0.061
Pb 0.869 0.278 0.109
Pb 0.190 0.098 0.432
Pb 0.816 0.669 0.433
O 0.014 0.492 0.829
O 0.597 0.404 0.199
O 0.382 0.007 0.619
O 0.734 0.465 0.956
O 0.164 0.705 0.581
O 0.385 0.089 0.178
O 0.023 0.594 0.234
O 0.410 0.619 0.826
O 0.690 0.079 0.455
O 0.322 0.645 0.116
O 0.861 0.398 0.478
O 0.588 0.949 0.879
O 0.492 0.324 0.430
O 0.365 0.753 0.379
O 0.772 0.685 0.803
O 0.535 0.735 0.618
O 0.254 0.389 0.246
O 0.671 0.333 0.678
Sn has 4 or 5 O at 2.02–2.44 Å; B has 4 O at 1.44–1.52 Å; Pb has 2 to 5 O at 2.17–2.72 Å.

VASP's OSZICAR for P3 at 5 GPa, and the stress from its OUTCAR, to which the script adds a correction for the finite basis (the Pulay stress):
       N       E                     dE             d eps       ncg     rms          rms(c)
DAV:   1    -0.584508060047E+03   -0.58451E+03   -0.69484E+00 16672   0.361E+01    0.283E+00
DAV:   2    -0.584522089842E+03   -0.14030E-01   -0.77670E-01 17576   0.129E+01    0.139E+00
DAV:   3    -0.584536785475E+03   -0.14696E-01   -0.19446E-01 17576   0.608E+00    0.697E-01
DAV:   4    -0.584542061984E+03   -0.52765E-02   -0.40623E-02 17576   0.218E+00    0.617E-01
DAV:   5    -0.584543398650E+03   -0.13367E-02   -0.80629E-03 17576   0.859E-01    0.243E-01
DAV:   6    -0.584542954781E+03    0.44387E-03   -0.26606E-03 17576   0.103E+00    0.648E-02
DAV:   7    -0.584542896815E+03    0.57966E-04   -0.78062E-04 15248   0.281E-01    0.294E-02
DAV:   8    -0.584542854781E+03    0.42034E-04   -0.15854E-04 12992   0.184E-01    0.187E-02
DAV:   9    -0.584542804714E+03    0.50066E-04   -0.37932E-05  8552   0.861E-02    0.110E-02
DAV:  10    -0.584542778081E+03    0.26633E-04   -0.14832E-05  7560   0.895E-02    0.212E-03
DAV:  11    -0.584542780546E+03   -0.24643E-05   -0.63036E-06  6968   0.445E-02
   1 F= -.58454278E+03 E0= -.58454278E+03  d E =-.441369E-43
  in kB      47.95081    47.75819    47.79714    -0.02470    -0.01680    -0.08728
  external pressure =       47.84 kB  Pullay stress =        0.00 kB

P6 at 5 GPa, as DFT relaxed it:
P1; a 7.036, b 7.111, c 8.788, α 86.0, β 83.5, γ 73.8
Sn 0.588 0.641 0.094
Sn 0.068 0.014 0.938
Sn 0.536 0.137 0.038
Sn 0.976 0.019 0.521
B 0.798 0.814 0.814
B 0.276 0.280 0.723
B 0.871 0.269 0.196
B 0.151 0.966 0.227
B 0.791 0.944 0.249
B 0.173 0.659 0.740
Pb 0.917 0.521 0.475
Pb 0.473 0.949 0.537
Pb 0.107 0.518 0.061
Pb 0.616 0.489 0.752
Pb 0.364 0.506 0.404
O 0.921 0.273 0.029
O 0.799 0.007 0.871
O 0.213 0.115 0.755
O 0.204 0.739 0.878
O 0.287 0.971 0.089
O 0.990 0.884 0.161
O 0.976 0.761 0.687
O 0.215 0.855 0.361
O 0.637 0.886 0.184
O 0.716 0.164 0.237
O 0.829 0.663 0.937
O 0.166 0.453 0.784
O 0.813 0.872 0.407
O 0.333 0.666 0.624
O 0.045 0.166 0.275
O 0.443 0.267 0.625
O 0.808 0.474 0.240
O 0.617 0.824 0.753
Sn has 3 to 6 O at 2.00–2.39 Å; B has 3 or 4 O at 1.36–1.59 Å; Pb has 3 to 6 O at 2.26–2.75 Å.

VASP's OSZICAR for P6 at 5 GPa, and the stress from its OUTCAR, to which the script adds a correction for the finite basis (the Pulay stress):
       N       E                     dE             d eps       ncg     rms          rms(c)
DAV:   1    -0.584474799360E+03   -0.58447E+03   -0.69412E+00 16496   0.362E+01    0.303E+00
DAV:   2    -0.584470745957E+03    0.40534E-02   -0.81352E-01 17576   0.138E+01    0.140E+00
DAV:   3    -0.584484460336E+03   -0.13714E-01   -0.22171E-01 17575   0.629E+00    0.743E-01
DAV:   4    -0.584489839662E+03   -0.53793E-02   -0.44740E-02 17576   0.219E+00    0.725E-01
DAV:   5    -0.584491909690E+03   -0.20700E-02   -0.89362E-03 17576   0.107E+00    0.313E-01
DAV:   6    -0.584491126798E+03    0.78289E-03   -0.43220E-03 17536   0.121E+00    0.620E-02
DAV:   7    -0.584491129499E+03   -0.27007E-05   -0.12004E-03 17120   0.348E-01    0.516E-02
DAV:   8    -0.584491058767E+03    0.70732E-04   -0.19462E-04 13224   0.202E-01    0.225E-02
DAV:   9    -0.584490997238E+03    0.61529E-04   -0.75784E-05 10816   0.874E-02    0.118E-02
DAV:  10    -0.584490965716E+03    0.31522E-04   -0.17165E-05  7744   0.716E-02    0.292E-03
DAV:  11    -0.584490961221E+03    0.44954E-05   -0.83220E-06  7112   0.465E-02
   1 F= -.58449096E+03 E0= -.58449096E+03  d E =-.116565E-44
  in kB      48.91421    48.99846    48.95209     0.11965     0.14312     0.02899
  external pressure =       48.95 kB  Pullay stress =        0.00 kB

Sn at 5 GPa, as DFT relaxed it:
I41/amd (origin choice 1); a 5.672, b 5.672, c 3.151, α 90.0, β 90.0, γ 90.0
Sn 4a 0.000 0.000 0.000
Sn has 6 neighbours at 2.94–3.15 Å.

VASP's OSZICAR for Sn at 5 GPa, and the stress from its OUTCAR, to which the script adds a correction for the finite basis (the Pulay stress):
       N       E                     dE             d eps       ncg     rms          rms(c)
DAV:   1    -0.484085483598E+02   -0.48409E+02   -0.85121E-01 19584   0.183E+01    0.947E-01
DAV:   2    -0.484139710808E+02   -0.54227E-02   -0.26317E-02 19968   0.483E+00    0.737E-01
DAV:   3    -0.484188875029E+02   -0.49164E-02   -0.12954E-02 17208   0.317E+00    0.139E-01
DAV:   4    -0.484189419613E+02   -0.54458E-04   -0.92845E-04 17984   0.143E+00    0.537E-02
DAV:   5    -0.484188816283E+02    0.60333E-04   -0.32278E-04 17616   0.169E-01    0.250E-02
DAV:   6    -0.484188813458E+02    0.28252E-06   -0.33991E-05 13464   0.607E-02    0.586E-03
DAV:   7    -0.484188597868E+02    0.21559E-04   -0.42186E-06 13200   0.544E-02    0.153E-03
DAV:   8    -0.484188690913E+02   -0.93045E-05   -0.42589E-07  7880   0.267E-02    0.172E-03
DAV:   9    -0.484188675354E+02    0.15559E-05   -0.20191E-07  7484   0.162E-02    0.244E-04
DAV:  10    -0.484188677931E+02   -0.25767E-06   -0.16316E-07  7396   0.160E-02
   1 F= -.48418868E+02 E0= -.48416899E+02  d E =-.393753E-02
  in kB      52.97914    52.97914    34.65658     0.00000    -0.00000     0.00000
  external pressure =       46.87 kB  Pullay stress =        0.00 kB

Pb at 5 GPa, as DFT relaxed it:
Fm-3m; a 4.829, b 4.829, c 4.829, α 90.0, β 90.0, γ 90.0
Pb 4a 0.000 0.000 0.000
Pb has 12 neighbours at 3.41 Å.

VASP's OSZICAR for Pb at 5 GPa, and the stress from its OUTCAR, to which the script adds a correction for the finite basis (the Pulay stress):
       N       E                     dE             d eps       ncg     rms          rms(c)
DAV:   1    -0.555311090171E+02   -0.55531E+02   -0.19245E-01  5312   0.638E+00    0.329E-01
DAV:   2    -0.555265783305E+02    0.45307E-02   -0.95913E-03  5472   0.143E+00    0.118E-01
DAV:   3    -0.555263630740E+02    0.21526E-03   -0.19022E-03  5616   0.610E-01    0.398E-02
DAV:   4    -0.555264446783E+02   -0.81604E-04   -0.16403E-04  5632   0.709E-02    0.513E-03
DAV:   5    -0.555264471240E+02   -0.24457E-05   -0.21243E-06  5456   0.120E-02    0.323E-03
DAV:   6    -0.555264507881E+02   -0.36641E-05   -0.88722E-07  5792   0.388E-03    0.823E-04
DAV:   7    -0.555264513077E+02   -0.51956E-06   -0.33679E-08  4128   0.229E-03    0.137E-04
DAV:   8    -0.555264511749E+02    0.13279E-06   -0.69604E-09  2960   0.530E-04
   1 F= -.55526451E+02 E0= -.55523493E+02  d E =-.591537E-02
  in kB      46.89537    46.89537    46.89537     0.00000    -0.00000    -0.00000
  external pressure =       46.90 kB  Pullay stress =        0.00 kB

SnO2 at 5 GPa, as DFT relaxed it:
P42/mnm; a 4.704, b 4.704, c 3.187, α 90.0, β 90.0, γ 90.0
Sn 2b 0.000 0.000 0.500
O 4f 0.695 0.305 0.500
Sn has 6 O at 2.03–2.05 Å.

VASP's OSZICAR for SnO2 at 5 GPa, and the stress from its OUTCAR, to which the script adds a correction for the finite basis (the Pulay stress):
       N       E                     dE             d eps       ncg     rms          rms(c)
DAV:   1    -0.833153705700E+02   -0.83315E+02   -0.18350E+00  4016   0.265E+01    0.232E+00
DAV:   2    -0.833135295901E+02    0.18410E-02   -0.92798E-02  3680   0.954E+00    0.179E+00
DAV:   3    -0.833152570912E+02   -0.17275E-02   -0.10319E-02  3792   0.120E+00    0.626E-01
DAV:   4    -0.833155073019E+02   -0.25021E-03   -0.66623E-04  3792   0.819E-01    0.617E-02
DAV:   5    -0.833155348423E+02   -0.27540E-04   -0.11933E-04  3920   0.141E-01    0.171E-02
DAV:   6    -0.833155327230E+02    0.21193E-05   -0.38334E-06  3264   0.108E-01    0.525E-03
DAV:   7    -0.833155323965E+02    0.32657E-06   -0.66235E-07  2208   0.142E-02
   1 F= -.83315532E+02 E0= -.83315532E+02  d E =-.386997E-30
  in kB      47.40809    47.40809    47.37942     0.00000     0.00000     0.00000
  external pressure =       47.40 kB  Pullay stress =        0.00 kB

B4PbO7 at 5 GPa, as DFT relaxed it:
Pmn21; a 10.700, b 4.408, c 4.199, α 90.0, β 90.0, γ 90.0
B 4b 0.251 0.822 0.001
B 4b 0.122 0.326 0.976
Pb 2a 0.000 0.799 0.486
O 4b 0.358 0.358 0.553
O 4b 0.136 0.276 0.639
O 4b 0.778 0.132 0.144
O 2a 0.000 0.228 0.084
B has 4 O at 1.41–1.54 Å; Pb has 9 O at 2.47–2.91 Å.

VASP's OSZICAR for B4PbO7 at 5 GPa, and the stress from its OUTCAR, to which the script adds a correction for the finite basis (the Pulay stress):
       N       E                     dE             d eps       ncg     rms          rms(c)
DAV:   1    -0.309398390638E+03   -0.30940E+03   -0.41390E+00  6232   0.189E+01    0.157E+00
DAV:   2    -0.309412928896E+03   -0.14538E-01   -0.40455E-01  8272   0.639E+00    0.902E-01
DAV:   3    -0.309416787799E+03   -0.38589E-02   -0.62927E-02  8808   0.223E+00    0.391E-01
DAV:   4    -0.309415668989E+03    0.11188E-02   -0.90093E-03  7568   0.891E-01    0.277E-01
DAV:   5    -0.309415922573E+03   -0.25358E-03   -0.12285E-02  9152   0.102E+00    0.167E-01
DAV:   6    -0.309415430880E+03    0.49169E-03   -0.19817E-03  7840   0.480E-01    0.639E-02
DAV:   7    -0.309415426205E+03    0.46745E-05   -0.81698E-04  8544   0.172E-01    0.144E-02
DAV:   8    -0.309415433202E+03   -0.69969E-05   -0.44776E-05  5392   0.464E-02
   1 F= -.30941543E+03 E0= -.30941543E+03  d E =-.440378E-12
  in kB      47.33606    47.32576    49.11976     0.00000     0.00000     0.00000
  external pressure =       47.93 kB  Pullay stress =        0.00 kB
